# A search for the full decomposition for S39: TaVCu18As3PO24

Its self-consistent runs, the preliminary ones and those for corrections included. Energies and band edges depend on the cutoff and k-points, and different programs and functionals share no zero
| Program | Functional | Cutoff (eV) | Cell | Å³/atom | k-points | Energy (eV) | Pressure (GPa) | Largest force (eV/Å) |
| --- | --- | --- | --- | --- | --- | --- | --- | --- |
| VASP | r2scan+rvv10 (spin) | 500 | Cu2O2 | 10.677 | 42 | −35.73753 |  | 0.0055 |
| VASP | r2scan+rvv10 (spin) | 600 | Cu2O2 | 10.638 | 57 | −35.72753 | −0.049 | 0.0028 |
| VASP | r2scan+rvv10 | 500 | Cu2O2 | 10.638 | 86 | −35.61277 |  | 0.0047 |
| VASP | r2scan+rvv10 (spin) | 500 | Cu2O2 | 10.638 | 86 | −35.73979 |  | 0.0046 |
| VASP | r2scan+rvv10 (spin) | 500 | Cu2O2 | 10.638 | 86 | −35.78829 |  | 0.0045 |
| VASP | r2scan+rvv10 (spin) | 500 | Cu4O4 | 10.638 | 48 | −71.57899 |  | 0.0021 |
| VASP | r2scan+rvv10 (spin) | 500 | Cu4O4 | 10.638 | 48 | −71.57279 |  | 0.0023 |
| VASP | r2scan+rvv10 (spin) | 500 | Cu4O4 | 10.638 | 50 | −71.60525 |  | 0.1669 |
| VASP | r2scan+rvv10 (spin) | 500 | Cu2O2 | 10.638 | 95 | −35.73916 |  | 0.0037 |
| VASP | r2scan+rvv10 (spin) | 500 | Cu8O8 | 10.638 | 24 | −143.19536 |  | 0.0030 |
| VASP | r2scan+rvv10 (spin) | 500 | Cu4O4 | 10.638 | 44 | −71.63943 |  | 0.0031 |
| VASP | r2scan+rvv10 (spin) | 500 | Cu2O2 | 10.638 | 88 | −35.73871 |  | 0.0046 |
| VASP | r2scan+rvv10 (spin) | 600 | Cu4O4 | 10.655 | 21 | −71.61340 | 0.177 | 0.0060 |
| VASP | r2scan+rvv10 | 600 | Cu2O2 | 10.623 | 57 | −35.60779 | −0.073 | 0.0115 |
| VASP | r2scan+rvv10 (spin) | 600 | Cu4O4 | 10.655 | 58 | −71.61332 | −0.104 | 0.0072 |
| VASP | r2scan+rvv10 | 600 | Cu2O2 | 10.623 | 728 | −35.60753 | −0.034 | 0.0119 |
| VASP | r2scan+rvv10 (spin) | 500 | Cu6As4O16 | 11.381 | 10 | −241.52475 |  | 0.5068 |
| VASP | r2scan+rvv10 (spin) | 600 | Cu6As4O16 | 11.255 | 10 | −241.53754 | −0.020 | 0.0106 |
| VASP | r2scan+rvv10 (spin) | 600 | Cu6As4O16 | 11.255 | 34 | −241.53813 | −0.003 | 0.0109 |
| VASP | r2scan+rvv10 | 500 | Cu6As4O16 | 11.255 | 16 | −239.69889 |  | 0.5558 |
| VASP | r2scan+rvv10 (spin) | 500 | Cu6As4O16 | 11.255 | 16 | −241.58876 |  | 0.0208 |
| VASP | r2scan+rvv10 (spin) | 500 | Cu6As4O16 | 11.255 | 16 | −241.67878 |  | 0.1320 |
| VASP | r2scan+rvv10 (spin) | 500 | Cu6As4O16 | 11.255 | 16 | −241.62341 |  | 0.0661 |
| VASP | r2scan+rvv10 (spin) | 500 | Cu6As4O16 | 11.255 | 16 | −241.63753 |  | 0.1377 |
| VASP | r2scan+rvv10 (spin) | 600 | Cu6As4O16 | 11.255 | 30 | −241.62855 | 0.015 | 0.1420 |
| VASP | r2scan+rvv10 (spin) | 500 | V2Cu2O6 | 9.872 | 14 | −106.99961 |  | 0.2339 |
| VASP | r2scan+rvv10 | 600 | V2Cu2O6 | 9.734 | 14 | −107.05013 | 0.247 | 0.0099 |
| VASP | r2scan+rvv10 | 600 | V2Cu2O6 | 9.734 | 40 | −107.05053 | 0.063 | 0.0083 |
| VASP | r2scan+rvv10 (spin) | 500 | V2Cu2O6 | 9.734 | 18 | −107.01932 |  | 0.0176 |
| VASP | r2scan+rvv10 | 500 | V2Cu2O6 | 9.734 | 18 | −107.01932 |  | 0.0178 |
| VASP | r2scan+rvv10 (spin) | 500 | Ta2P2O10 | 11.914 | 8 | −216.38634 |  | 0.1196 |
| VASP | r2scan+rvv10 | 600 | Ta2P2O10 | 11.618 | 8 | −216.46230 | −0.025 | 0.0230 |
| VASP | r2scan+rvv10 | 600 | Ta2P2O10 | 11.618 | 26 | −216.46298 | −0.044 | 0.0224 |
| VASP | r2scan+rvv10 (spin) | 500 | Cu4As2 | 13.908 | 12 | −70.88834 |  | 0.1365 |
| VASP | r2scan+rvv10 | 600 | Cu4As2 | 13.723 | 18 | −70.89746 | 0.082 | 0.0007 |
| VASP | r2scan+rvv10 (spin) | 500 | Cu4As2 | 13.723 | 40 | −70.86566 |  | 0.0740 |
| VASP | r2scan+rvv10 | 500 | Cu4As2 | 13.723 | 40 | −70.86566 |  | 0.0734 |
| VASP | r2scan+rvv10 | 600 | Cu4As2 | 13.723 | 72 | −70.83447 | 0.260 | 0.0527 |
| VASP | r2scan+rvv10 (spin) | 500 | Ta2As4 | 18.098 | 18 | −162.04395 |  | 0.1600 |
| VASP | r2scan+rvv10 | 600 | Ta2As4 | 17.875 | 25 | −162.05212 | 0.047 | 0.0117 |
| VASP | r2scan+rvv10 | 600 | Ta2As4 | 17.875 | 73 | −162.05990 | 0.021 | 0.0552 |
| VASP | r2scan+rvv10 (spin) | 500 | Ta2As4 | 17.875 | 69 | −162.04570 |  | 0.0615 |
| VASP | r2scan+rvv10 | 500 | Ta2As4 | 17.875 | 69 | −162.04570 |  | 0.0604 |
| VASP | r2scan+rvv10 | 600 | Ta2As4 | 17.875 | 134 | −162.05796 | 0.030 | 0.0609 |
| VASP | r2scan+rvv10 (spin) | 500 | V2P2 | 13.307 | 14 | −52.89945 |  | 0.0000 |
| VASP | r2scan+rvv10 (spin) | 600 | V2P2 | 13.199 | 24 | −52.97409 | 0.129 | 0.0000 |
| VASP | r2scan+rvv10 (spin) | 600 | V2P2 | 13.201 | 24 | −52.97431 | 0.110 | 0.0000 |
| VASP | r2scan+rvv10 (spin) | 500 | V2P2 | 13.199 | 42 | −52.93390 |  | 0.0000 |
| VASP | r2scan+rvv10 | 500 | V2P2 | 13.199 | 42 | −52.93390 |  | 0.0000 |
| VASP | r2scan+rvv10 (spin) | 500 | V2P2 | 13.199 | 42 | −52.93389 |  | 0.0000 |
| VASP | r2scan+rvv10 (spin) | 500 | V4P4 | 13.199 | 54 | −105.93931 |  | 0.0413 |
| VASP | r2scan+rvv10 (spin) | 500 | V4P4 | 13.199 | 62 | −105.87054 |  | 0.0029 |
| VASP | r2scan+rvv10 | 500 | V2P2 | 13.199 | 56 | −52.93542 |  | 0.0000 |
| VASP | r2scan+rvv10 (spin) | 500 | V4P4 | 13.199 | 54 | −105.86775 |  | 0.0007 |
| VASP | r2scan+rvv10 (spin) | 600 | V4P4 | 13.904 | 22 | −106.13844 | 0.008 | 0.0006 |
| VASP | r2scan+rvv10 (spin) | 600 | V4P4 | 13.904 | 81 | −106.15285 | −0.181 | 0.0049 |
| VASP | r2scan+rvv10 (spin) | 500 | V2P2 | 13.905 | 56 | −52.86075 |  | 0.0000 |
| VASP | r2scan+rvv10 (spin) | 500 | V2P2 | 13.905 | 56 | −52.84663 |  | 0.0000 |
| VASP | r2scan+rvv10 (spin) | 500 | V4P4 | 13.905 | 72 | −106.07214 |  | 0.0104 |
| VASP | r2scan+rvv10 (spin) | 500 | V4P4 | 13.905 | 72 | −105.72198 |  | 0.1619 |
